# Local structure and the atoms' vibrations: Co3Mo5F26, polymorph S52

The nominal charges in Co3Mo5F26 are Co +2, Mo +4 and F -1.

Local structure and the atoms' vibrations of polymorph S52: near contacts, from the learned potential's harmonic phonons
| Pair | Contacts in the primitive cell | Mean length (Å) | Static variance (Å²) | Thermal σ² at 20 K (Å²) | At 300 K | Range of lengths (Å) | Range of σ² at 300 K |
| --- | --- | --- | --- | --- | --- | --- | --- |
| F–F | 17 | 2.382 | 0.0012 | 0.0046 | 0.0078 | 2.345 to 2.461 | 0.0061 to 0.0156 |
| Co–F from 1.96 Å | 18 | 2.039 | 0.0019 | 0.0033 | 0.0061 | 1.960 to 2.094 | 0.0040 to 0.0084 |
| Co–F from 2.32 Å | 1 | 2.322 | 0.0000 | 0.0089 | 0.0583 | 2.322 to 2.322 | 0.0583 to 0.0583 |
| Mo–F | 33 | 1.982 | 0.0024 | 0.0021 | 0.0028 | 1.891 to 2.066 | 0.0020 to 0.0044 |

The atoms' vibrations in S52, where β is the reduced partition function ratio for a nominal isotope one unit heavier than the element's mean mass
| Element | Kinetic energy at 300 K (meV) | Mean force constant (N/m) | 1000 ln β per mass unit at 300 K | At 600 K |
| --- | --- | --- | --- | --- |
| F | 47.82 | 149 | 17.49 | 4.67 |
| Co | 42.50 | 180 | 2.40 | 0.62 |
| Mo | 46.05 | 600 | 2.90 | 0.77 |

Limits and warnings
The motion is harmonic, so the peaks are symmetric. These values have no error bar of their own. In a shaken cell the potential's harmonic forces are 0.97 times r²SCAN+rVV10's (with 5 of the cell's spins up and 3 down, and U = 2.50 eV on Co and 1.30 eV on Mo, from the calculation of U), and σ² goes as the inverse square root of that ratio when cold and as its inverse when hot.
The potential has no spins, so magnetic order, its heat capacity and its coupling to the lattice are left out.
In S52 42% of the rms force at 600 K isn't harmonic, so its values at that temperature and above are rough.
For Co in S52 40% of the rms force isn't harmonic at 300 K, so that element's motion is rough from there.
No separate long-range electric term is added to the phonons, so the splitting of longitudinal from transverse optical modes is missing at Γ and rough near it.
The F–F shell has no clear end, as the next distance after 2.461 Å is 2.550 Å.
A shell ends at the widest gap in its distances that begins within 1.35 times the shortest. For loose contacts a small change of structure can move that end far, so their counts and means can't be compared between polymorphs. The F–F contacts stop at 2.461 Å, and the next is at 2.550 Å.

Wall time and hardware
The phonons, the pair distributions and the neutron spectra together, in the learned potential, for S52 (34 atoms in the cell): 21 s on one H100 and 20 CPU cores, both shared with up to five other calculations.
